# Ordering by a cluster expansion and Monte Carlo: Mg5Sn4O2F14

DFT here is VASP in r²SCAN+rVV10.

## The cells

The lattice of Mg5Sn4O2F14 (F1), in its primitive cell (Å, degrees and fractional coordinates), with the shared sites' fillings O 0.125, F 0.875
P1; a 5.425, b 9.882, c 13.016, α 89.9, β 84.9, γ 89.6
O/F 0.372 0.790 0.073
O/F 0.900 0.692 0.078
O/F 0.619 0.202 0.920
O/F 0.124 0.285 0.918
Sn 0.299 0.398 0.767
Sn 0.762 0.141 0.731
Sn 0.749 0.615 0.264
Sn 0.261 0.870 0.251
Sn 0.255 0.617 0.002
Sn 0.754 0.880 0.964
Sn 0.263 0.115 0.012
Sn 0.751 0.375 0.012
Mg 0.489 0.641 0.555
Mg 0.997 0.849 0.551
Mg 0.017 0.143 0.443
Mg 0.511 0.348 0.447
Mg 0.001 0.490 0.506
Mg 0.508 0.993 0.500
Mg 0.266 0.359 0.243
Mg 0.764 0.129 0.241
Mg 0.757 0.639 0.753
Mg 0.244 0.866 0.758
O/F 0.833 0.301 0.499
O/F 0.344 0.181 0.492
O/F 0.210 0.432 0.384
O/F 0.727 0.052 0.382
O/F 0.774 0.555 0.619
O/F 0.289 0.934 0.616
O/F 0.576 0.293 0.300
O/F 0.075 0.197 0.298
O/F 0.367 0.285 0.104
O/F 0.864 0.203 0.105
O/F 0.124 0.772 0.888
O/F 0.517 0.953 0.816
O/F 0.975 0.965 0.193
O/F 0.194 0.956 0.428
O/F 0.947 0.786 0.696
O/F 0.434 0.701 0.704
O/F 0.821 0.031 0.570
O/F 0.314 0.454 0.574
O/F 0.669 0.803 0.501
O/F 0.167 0.683 0.503
O/F 0.137 0.247 0.703
O/F 0.640 0.697 0.891
O/F 0.683 0.531 0.431
O/F 0.462 0.525 0.190
O/F 0.961 0.496 0.799
O/F 0.010 0.012 0.808
O/F 0.982 0.455 0.194
O/F 0.478 0.027 0.198

The last line of VASP's OSZICAR on the fine mesh, in eV for the primitive cell
F1-1, 50 atoms: 1 F= -.49065690E+03 E0= -.49065690E+03  d E =-.741922E-18
F1-4, 50 atoms: 1 F= -.49055364E+03 E0= -.49055364E+03  d E =-.140241E-12
O3, 50 atoms: 1 F= -.48987566E+03 E0= -.48987566E+03  d E =-.131937E-15
O4, 50 atoms: 1 F= -.48977659E+03 E0= -.48977659E+03  d E =-.109262E-30
O5, 50 atoms: 1 F= -.48966670E+03 E0= -.48966670E+03  d E =-.207963E-17
O6, 50 atoms: 1 F= -.48951144E+03 E0= -.48951144E+03  d E =-.139041E-23
O7, 50 atoms: 1 F= -.48949517E+03 E0= -.48949517E+03  d E =-.130763E-19
O8, 50 atoms: 1 F= -.48944784E+03 E0= -.48944784E+03  d E =-.261805E-22
O9, 50 atoms: 1 F= -.48923974E+03 E0= -.48923974E+03  d E =-.916477E-23
O10, 50 atoms: 1 F= -.48918605E+03 E0= -.48918605E+03  d E =-.205512E-13
O11, 50 atoms: 1 F= -.48905537E+03 E0= -.48905537E+03  d E =-.227024E-14
O12, 50 atoms: 1 F= -.48808072E+03 E0= -.48808072E+03  d E =-.795480E-28
O13, 50 atoms: 1 F= -.48787479E+03 E0= -.48787479E+03  d E =-.551979E-21
F1-SQS, 50 atoms: 1 F= -.48716581E+03 E0= -.48716581E+03  d E =-.197805E-26

Orderings in DFT, in meV per atom from the lowest. Those without an earlier name are named O with their rank
| Ordering | Atoms | Space group | Volume (Å³/atom) | Gap in r²SCAN+rVV10 (eV) | DFT | Predicted with it left out |
| --- | --- | --- | --- | --- | --- | --- |
| F1-1 | 50 | P1 | 13.69 | 2.415 | 0.00 | 14.50 |
| F1-4 | 50 | P1 | 13.70 | 2.645 | 2.07 | −1.84 |
| O3 | 50 | P1 | 13.71 | 2.617 | 15.62 | 5.88 |
| O4 | 50 | P1 | 13.51 | 2.465 | 17.61 | 13.35 |
| O5 | 50 | P1 | 13.62 | 2.501 | 19.80 | 29.37 |
| O6 | 50 | P1 | 13.82 | 2.148 | 22.91 | 26.38 |
| O7 | 50 | P1 | 13.62 | 2.087 | 23.23 | 19.04 |
| O8 | 50 | P1 | 13.71 | 2.210 | 24.18 | 21.02 |
| O9 | 50 | P1 | 13.76 | 2.554 | 28.34 | 33.16 |
| O10 | 50 | P1 | 13.77 | 2.794 | 29.42 | 29.92 |
| O11 | 50 | P1 | 13.74 | 2.689 | 32.03 | 18.26 |
| O12 | 50 | P1 | 13.55 | 2.891 | 51.52 | 56.85 |
| O13 | 50 | P1 | 13.70 | 1.846 | 55.64 | 70.90 |
| F1-SQS | 50 | P1 | 13.47 | 2.329 | 69.82 | 56.60 |

## The lowest new orderings as DFT relaxed them

O3: a 5.357, b 9.900, c 12.962, α 91.8, β 86.4, γ 89.6
O 0.390 0.787 0.072
F 0.905 0.701 0.068
O 0.575 0.208 0.908
F 0.089 0.298 0.908
Sn 0.293 0.395 0.779
Sn 0.758 0.129 0.764
Sn 0.748 0.620 0.286
Sn 0.267 0.839 0.224
Sn 0.250 0.626 0.990
Sn 0.719 0.872 0.002
Sn 0.238 0.099 0.957
Sn 0.685 0.354 0.015
Mg 0.512 0.635 0.547
Mg 0.020 0.856 0.546
Mg 0.029 0.135 0.440
Mg 0.526 0.353 0.443
Mg 0.004 0.487 0.504
Mg 0.524 0.998 0.498
Mg 0.255 0.355 0.242
Mg 0.764 0.118 0.236
Mg 0.764 0.660 0.755
Mg 0.246 0.877 0.760
F 0.850 0.298 0.495
F 0.362 0.183 0.489
F 0.218 0.423 0.387
F 0.736 0.042 0.377
F 0.798 0.560 0.621
F 0.312 0.940 0.616
F 0.563 0.273 0.299
F 0.068 0.195 0.297
F 0.346 0.296 0.102
F 0.829 0.200 0.102
F 0.130 0.766 0.879
F 0.545 0.937 0.824
F 0.966 0.957 0.183
F 0.209 0.952 0.430
F 0.947 0.805 0.691
F 0.442 0.707 0.696
F 0.853 0.035 0.557
F 0.333 0.458 0.571
F 0.678 0.807 0.504
F 0.175 0.683 0.503
F 0.068 0.281 0.695
F 0.631 0.697 0.895
O 0.696 0.533 0.426
F 0.454 0.521 0.217
F 0.971 0.520 0.803
O 0.069 0.044 0.819
F 0.954 0.457 0.216
F 0.474 0.013 0.198
Energy 15.62 meV per atom.

O4: a 5.350, b 9.897, c 12.790, α 91.3, β 85.9, γ 89.5
F 0.346 0.795 0.058
F 0.861 0.698 0.068
F 0.637 0.203 0.916
F 0.134 0.273 0.906
Sn 0.272 0.390 0.778
Sn 0.719 0.134 0.747
Sn 0.762 0.626 0.284
Sn 0.266 0.858 0.270
Sn 0.210 0.631 0.978
Sn 0.769 0.867 0.973
Sn 0.257 0.122 0.020
Sn 0.693 0.378 0.037
Mg 0.519 0.635 0.548
Mg 0.025 0.857 0.536
Mg 0.038 0.134 0.441
Mg 0.533 0.354 0.444
Mg 0.011 0.490 0.502
Mg 0.513 0.996 0.494
Mg 0.266 0.358 0.240
Mg 0.768 0.121 0.239
Mg 0.786 0.660 0.761
Mg 0.236 0.862 0.758
F 0.858 0.300 0.497
F 0.365 0.188 0.495
F 0.229 0.431 0.384
F 0.736 0.051 0.381
F 0.806 0.556 0.624
F 0.309 0.941 0.617
F 0.575 0.278 0.300
F 0.072 0.204 0.298
O 0.381 0.285 0.099
F 0.878 0.202 0.104
O 0.050 0.759 0.874
F 0.532 0.947 0.810
F 0.984 0.963 0.198
O 0.208 0.952 0.416
F 0.944 0.800 0.679
F 0.445 0.702 0.696
F 0.840 0.036 0.567
F 0.334 0.455 0.573
F 0.679 0.808 0.499
F 0.183 0.679 0.501
F 0.064 0.258 0.697
F 0.577 0.700 0.889
O 0.703 0.534 0.425
F 0.486 0.518 0.205
F 0.924 0.490 0.808
F 0.014 0.024 0.799
F 0.968 0.461 0.208
F 0.475 0.021 0.202
Energy 17.61 meV per atom.

## Every temperature

Canonical Monte Carlo (mchammer), cooling 16 boxes of 6×4×2 cells with 1536 shared sites, for about 104 kept sweeps at each temperature. Energies are from the lowest ordering in DFT, and ± is the standard error over the boxes. Vibrations are left out. The random limit has 60.02 meV per atom (its height over that ordering's fitted energy varies by ± 9.84 over refits), and an entropy of 0.2411 k per atom, from which the rest is integrated. Its error grows on cooling, and can take it below zero
| T (K) | Energy (meV/atom) | Heat capacity (k per shared site) | Entropy (k/atom) | Free energy (meV/atom) |
| --- | --- | --- | --- | --- |
| 40000 | 54.14 ± 0.09 | 0.002 ± 0.000 | 0.2403 | −774.09 |
| 16000 | 46.39 ± 0.09 | 0.013 ± 0.001 | 0.2363 | −279.48 |
| 9000 | 37.39 ± 0.09 | 0.036 ± 0.001 | 0.2273 | −138.88 |
| 6000 | 28.83 ± 0.08 | 0.069 ± 0.003 | 0.2135 | −81.55 |
| 4000 | 19.42 ± 0.08 | 0.096 ± 0.004 | 0.1907 | −46.32 |
| 3000 | 12.86 ± 0.06 | 0.124 ± 0.005 | 0.1685 | −30.71 |
| 2400 | 8.37 ± 0.03 | 0.146 ± 0.004 | 0.1490 | −22.44 |
| 2235 | 6.96 ± 0.03 | 0.147 ± 0.004 | 0.1419 | −20.37 |
| 2149 | 6.19 ± 0.03 | 0.158 ± 0.003 | 0.1379 | −19.34 |
| 2063 | 5.49 ± 0.03 | 0.155 ± 0.003 | 0.1340 | −18.33 |
| 2000 | 4.94 ± 0.02 | 0.153 ± 0.003 | 0.1308 | −17.61 |
| 1891 | 3.99 ± 0.02 | 0.167 ± 0.004 | 0.1252 | −16.41 |
| 1805 | 3.22 ± 0.02 | 0.161 ± 0.003 | 0.1203 | −15.50 |
| 1700 | 2.29 ± 0.02 | 0.163 ± 0.004 | 0.1142 | −14.43 |
| 1633 | 1.66 ± 0.02 | 0.160 ± 0.003 | 0.1098 | −13.79 |
| 1547 | 0.92 ± 0.02 | 0.161 ± 0.003 | 0.1044 | −12.99 |
| 1450 | 0.00 ± 0.02 | 0.166 ± 0.004 | 0.0972 | −12.15 |
| 1375 | −0.63 ± 0.02 | 0.153 ± 0.004 | 0.0920 | −11.54 |
| 1200 | −2.10 ± 0.03 | 0.145 ± 0.005 | 0.0787 | −10.24 |
| 1050 | −3.26 ± 0.04 | 0.122 ± 0.008 | 0.0668 | −9.30 |
| 900 | −4.22 ± 0.02 | 0.112 ± 0.007 | 0.0552 | −8.50 |
| 780 | −5.00 ± 0.02 | 0.090 ± 0.006 | 0.0444 | −7.98 |
| 680 | −5.44 ± 0.02 | 0.067 ± 0.004 | 0.0374 | −7.63 |
| 600 | −5.82 ± 0.03 | 0.055 ± 0.007 | 0.0305 | −7.39 |
| 520 | −6.09 ± 0.01 | 0.052 ± 0.004 | 0.0248 | −7.20 |
| 450 | −6.30 ± 0.02 | 0.046 ± 0.004 | 0.0199 | −7.07 |
| 390 | −6.50 ± 0.02 | 0.030 ± 0.003 | 0.0143 | −6.98 |
| 340 | −6.61 ± 0.02 | 0.025 ± 0.005 | 0.0107 | −6.92 |
| 300 | −6.68 ± 0.02 | 0.019 ± 0.004 | 0.0081 | −6.89 |
| 260 | −6.75 ± 0.01 | 0.010 ± 0.002 | 0.0052 | −6.87 |
| 225 | −6.79 ± 0.01 | 0.005 ± 0.002 | 0.0031 | −6.85 |
| 195 | −6.81 ± 0.01 | 0.003 ± 0.001 | 0.0020 | −6.85 |
| 170 | −6.84 ± 0.00 | 0.000 ± 0.000 | 0.0005 | −6.84 |
| 145 | −6.84 ± 0.00 | 0.001 ± 0.000 | 0.0004 | −6.84 |
| 125 | −6.84 ± 0.00 | 0.001 ± 0.001 | 0.0002 | −6.84 |
| 105 | −6.84 ± 0.00 | 0.000 ± 0.000 | 0.0001 | −6.84 |
| 90 | −6.84 ± 0.00 | 0.000 ± 0.000 | 0.0001 | −6.84 |
| 75 | −6.84 ± 0.00 | 0.000 ± 0.000 | 0.0001 | −6.84 |
| 62 | −6.84 ± 0.00 | 0.000 ± 0.000 | 0.0001 | −6.84 |
| 50 | −6.84 ± 0.00 | 0.000 ± 0.000 | 0.0001 | −6.84 |
| 40 | −6.84 ± 0.00 | 0.000 ± 0.000 | 0.0001 | −6.84 |

Order of O/F in those boxes. α is the Warren–Cowley parameter of a shell, with its number of neighbours: negative where unlike neighbours are commoner than by chance. The strongest wave's share of the occupations' variance, and the correlation beyond a quarter of the box along each axis (a root mean square), are near 0 without long-range order. Both leave out the order that comes from each element's preference for kinds of site, which the next table has, so they are also 0 in a crystal that is fully ordered in that way
| T (K) | α at 2.92 Å (9.56) | α at 3.56 Å (0.0625) | Strongest wave | Far along a | Far along b | Far along c |
| --- | --- | --- | --- | --- | --- | --- |
| 40000 | 0.013 | −0.048 | 0.057 | 0.03 | 0.04 | 0.03 |
| 16000 | 0.034 | −0.054 | 0.057 | 0.03 | 0.03 | 0.03 |
| 9000 | 0.058 | −0.104 | 0.057 | 0.03 | 0.03 | 0.03 |
| 6000 | 0.080 | −0.117 | 0.055 | 0.03 | 0.03 | 0.04 |
| 4000 | 0.101 | −0.038 | 0.052 | 0.03 | 0.03 | 0.03 |
| 3000 | 0.113 | 0.062 | 0.049 | 0.03 | 0.03 | 0.03 |
| 2400 | 0.120 | 0.219 | 0.044 | 0.03 | 0.03 | 0.03 |
| 2235 | 0.122 | 0.260 | 0.043 | 0.03 | 0.03 | 0.03 |
| 2149 | 0.124 | 0.278 | 0.042 | 0.03 | 0.03 | 0.03 |
| 2063 | 0.125 | 0.313 | 0.041 | 0.03 | 0.03 | 0.03 |
| 2000 | 0.127 | 0.350 | 0.040 | 0.03 | 0.03 | 0.03 |
| 1891 | 0.128 | 0.371 | 0.039 | 0.03 | 0.03 | 0.03 |
| 1805 | 0.129 | 0.406 | 0.038 | 0.03 | 0.03 | 0.03 |
| 1700 | 0.131 | 0.454 | 0.036 | 0.03 | 0.03 | 0.03 |
| 1633 | 0.132 | 0.490 | 0.035 | 0.03 | 0.03 | 0.03 |
| 1547 | 0.134 | 0.536 | 0.034 | 0.02 | 0.02 | 0.03 |
| 1450 | 0.137 | 0.590 | 0.032 | 0.02 | 0.02 | 0.02 |
| 1375 | 0.138 | 0.617 | 0.031 | 0.02 | 0.02 | 0.02 |
| 1200 | 0.142 | 0.721 | 0.027 | 0.02 | 0.02 | 0.02 |
| 1050 | 0.148 | 0.795 | 0.025 | 0.02 | 0.02 | 0.02 |
| 900 | 0.152 | 0.861 | 0.022 | 0.02 | 0.02 | 0.02 |
| 780 | 0.159 | 0.945 | 0.019 | 0.02 | 0.02 | 0.02 |
| 680 | 0.162 | 0.958 | 0.017 | 0.02 | 0.01 | 0.02 |
| 600 | 0.169 | 0.979 | 0.015 | 0.01 | 0.01 | 0.01 |
| 520 | 0.172 | 0.992 | 0.012 | 0.01 | 0.01 | 0.01 |
| 450 | 0.176 | 0.998 | 0.011 | 0.01 | 0.01 | 0.01 |
| 390 | 0.182 | 0.998 | 0.007 | 0.01 | 0.01 | 0.01 |
| 340 | 0.185 | 0.998 | 0.005 | 0.00 | 0.00 | 0.00 |
| 300 | 0.187 | 1.000 | 0.003 | 0.00 | 0.00 | 0.00 |
| 260 | 0.190 | 1.000 | 0.002 | 0.00 | 0.00 | 0.00 |
| 225 | 0.191 | 1.000 | 0.001 | 0.00 | 0.00 | 0.00 |
| 195 | 0.192 | 1.000 | 0.000 | 0.00 | 0.00 | 0.00 |
| 170 | 0.193 | 1.000 | 0.000 | 0.00 | 0.00 | 0.00 |
| 145 | 0.193 | 1.000 | 0.000 | 0.00 | 0.00 | 0.00 |
| 125 | 0.193 | 1.000 | 0.000 | 0.00 | 0.00 | 0.00 |
| 105 | 0.193 | 1.000 | 0.000 | 0.00 | 0.00 | 0.00 |
| 90 | 0.193 | 1.000 | 0.000 | 0.00 | 0.00 | 0.00 |
| 75 | 0.193 | 1.000 | 0.000 | 0.00 | 0.00 | 0.00 |
| 62 | 0.193 | 1.000 | 0.000 | 0.00 | 0.00 | 0.00 |
| 50 | 0.193 | 1.000 | 0.000 | 0.00 | 0.00 | 0.00 |
| 40 | 0.193 | 1.000 | 0.000 | 0.00 | 0.00 | 0.00 |

The three sizes side by side, as 4×2×1 / 6×2×2 / 6×4×2 cells, with about 1650 / 263 / 104 kept sweeps at each temperature. A larger box whose energy stays above a smaller one's may have fallen out of equilibrium, and its entropy is then too high
| T (K) | Energy (meV/atom) | Heat capacity (k per shared site) | Strongest wave of O/F |
| --- | --- | --- | --- |
| 40000 | 54.09 / 53.97 / 54.14 | 0.00 / 0.00 / 0.00 | 0.27 / 0.11 / 0.06 |
| 16000 | 46.39 / 46.26 / 46.39 | 0.01 / 0.02 / 0.01 | 0.27 / 0.10 / 0.06 |
| 9000 | 37.26 / 37.16 / 37.39 | 0.04 / 0.04 / 0.04 | 0.27 / 0.10 / 0.06 |
| 6000 | 28.56 / 28.75 / 28.83 | 0.07 / 0.07 / 0.07 | 0.26 / 0.10 / 0.05 |
| 4000 | 19.37 / 19.39 / 19.42 | 0.11 / 0.10 / 0.10 | 0.24 / 0.10 / 0.05 |
| 3000 | 12.91 / 13.12 / 12.86 | 0.13 / 0.12 / 0.12 | 0.22 / 0.09 / 0.05 |
| 2400 | 8.20 / 8.35 / 8.37 | 0.15 / 0.15 / 0.15 | 0.20 / 0.08 / 0.04 |
| 2235 | 6.84 / 7.03 / 6.96 | 0.15 / 0.15 / 0.15 | 0.19 / 0.08 / 0.04 |
| 2149 | 6.12 / 6.20 / 6.19 | 0.16 / 0.15 / 0.16 | 0.18 / 0.08 / 0.04 |
| 2063 | 5.32 / 5.50 / 5.49 | 0.16 / 0.16 / 0.15 | 0.18 / 0.07 / 0.04 |
| 2000 | 4.75 / 5.00 / 4.94 | 0.16 / 0.16 / 0.15 | 0.17 / 0.07 / 0.04 |
| 1891 | 3.80 / 3.93 / 3.99 | 0.16 / 0.16 / 0.17 | 0.17 / 0.07 / 0.04 |
| 1805 | 3.06 / 3.18 / 3.22 | 0.16 / 0.16 / 0.16 | 0.16 / 0.07 / 0.04 |
| 1700 | 2.05 / 2.21 / 2.29 | 0.16 / 0.16 / 0.16 | 0.15 / 0.06 / 0.04 |
| 1633 | 1.57 / 1.63 / 1.66 | 0.16 / 0.16 / 0.16 | 0.15 / 0.06 / 0.04 |
| 1547 | 0.70 / 0.87 / 0.92 | 0.16 / 0.16 / 0.16 | 0.14 / 0.06 / 0.03 |
| 1450 | −0.06 / −0.04 / 0.00 | 0.16 / 0.17 / 0.17 | 0.13 / 0.06 / 0.03 |
| 1375 | −0.78 / −0.64 / −0.63 | 0.15 / 0.16 / 0.15 | 0.13 / 0.05 / 0.03 |
| 1200 | −2.23 / −2.08 / −2.10 | 0.15 / 0.15 / 0.14 | 0.11 / 0.05 / 0.03 |
| 1050 | −3.41 / −3.30 / −3.26 | 0.13 / 0.13 / 0.12 | 0.09 / 0.04 / 0.02 |
| 900 | −4.38 / −4.30 / −4.22 | 0.12 / 0.12 / 0.11 | 0.08 / 0.04 / 0.02 |
| 780 | −5.10 / −4.97 / −5.00 | 0.10 / 0.10 / 0.09 | 0.07 / 0.03 / 0.02 |
| 680 | −5.55 / −5.51 / −5.44 | 0.08 / 0.07 / 0.07 | 0.06 / 0.03 / 0.02 |
| 600 | −5.91 / −5.82 / −5.82 | 0.07 / 0.07 / 0.05 | 0.05 / 0.02 / 0.01 |
| 520 | −6.22 / −6.11 / −6.09 | 0.06 / 0.05 / 0.05 | 0.04 / 0.02 / 0.01 |
| 450 | −6.45 / −6.30 / −6.30 | 0.05 / 0.05 / 0.05 | 0.02 / 0.02 / 0.01 |
| 390 | −6.56 / −6.50 / −6.50 | 0.05 / 0.04 / 0.03 | 0.02 / 0.01 / 0.01 |
| 340 | −6.70 / −6.60 / −6.61 | 0.03 / 0.03 / 0.03 | 0.01 / 0.01 / 0.00 |
| 300 | −6.76 / −6.72 / −6.68 | 0.02 / 0.02 / 0.02 | 0.01 / 0.00 / 0.00 |
| 260 | −6.79 / −6.78 / −6.75 | 0.02 / 0.01 / 0.01 | 0.00 / 0.00 / 0.00 |
| 225 | −6.81 / −6.82 / −6.79 | 0.01 / 0.01 / 0.01 | 0.00 / 0.00 / 0.00 |
| 195 | −6.83 / −6.83 / −6.81 | 0.01 / 0.00 / 0.00 | 0.00 / 0.00 / 0.00 |
| 170 | −6.84 / −6.84 / −6.84 | 0.00 / 0.00 / 0.00 | 0.00 / 0.00 / 0.00 |
| 145 | −6.84 / −6.84 / −6.84 | 0.00 / 0.00 / 0.00 | 0.00 / 0.00 / 0.00 |
| 125 | −6.84 / −6.84 / −6.84 | 0.00 / 0.00 / 0.00 | 0.00 / 0.00 / 0.00 |
| 105 | −6.84 / −6.84 / −6.84 | 0.00 / 0.00 / 0.00 | 0.00 / 0.00 / 0.00 |
| 90 | −6.84 / −6.84 / −6.84 | 0.00 / 0.00 / 0.00 | 0.00 / 0.00 / 0.00 |
| 75 | −6.84 / −6.84 / −6.84 | 0.00 / 0.00 / 0.00 | 0.00 / 0.00 / 0.00 |
| 62 | −6.84 / −6.84 / −6.84 | 0.00 / 0.00 / 0.00 | 0.00 / 0.00 / 0.00 |
| 50 | −6.84 / −6.84 / −6.84 | 0.00 / 0.00 / 0.00 | 0.00 / 0.00 / 0.00 |
| 40 | −6.84 / −6.84 / −6.84 | 0.00 / 0.00 / 0.00 | 0.00 / 0.00 / 0.00 |
